# Phonons of KV3O8 in DFT: KV12Ag2Au9O36

Calculated with VASP (r²SCAN+rVV10) and phonopy.

## The displacements

| Run | Atom | Displacement (Å) | Energy above the undisplaced cell (meV) | Restoring force over displacement (eV/Å²) | Electronic steps |
| --- | --- | --- | --- | --- | --- |
| 1 | O 1 | −0.0016 −0.0148 0.0134 | 2.42 | 10.009 | 13 |
| 2 | O 1 | −0.0016 0.0148 0.0134 | 4.87 | 21.491 | 13 |
| 3 | O 1 | −0.0154 0.0000 −0.0127 | 3.61 | 15.434 | 13 |
| 4 | O 9 | −0.0016 −0.0148 0.0134 | 3.87 | 16.669 | 13 |
| 5 | O 9 | −0.0154 0.0000 −0.0127 | 0.75 | 4.067 | 13 |
| 6 | O 13 | −0.0016 −0.0148 0.0134 | 3.08 | 12.923 | 13 |
| 7 | O 13 | −0.0016 0.0148 0.0134 | 2.23 | 8.758 | 13 |
| 8 | O 13 | −0.0154 0.0000 −0.0127 | 3.66 | 16.109 | 13 |
| 9 | O 17 | −0.0016 −0.0148 0.0134 | 8.22 | 38.536 | 13 |
| 10 | O 17 | −0.0016 0.0148 0.0134 | 1.32 | 4.099 | 13 |
| 11 | O 17 | −0.0154 0.0000 −0.0127 | 5.66 | 25.490 | 13 |
| 12 | O 37 | −0.0016 −0.0148 0.0134 | 3.95 | 17.109 | 13 |
| 13 | O 37 | −0.0154 0.0000 −0.0127 | 2.44 | 12.059 | 13 |
| 14 | K 65 | −0.0016 −0.0148 0.0134 | 0.86 | 1.741 | 13 |
| 15 | K 65 | −0.0154 0.0000 −0.0127 | 0.58 | 2.819 | 13 |
| 16 | V 73 | −0.0016 −0.0148 0.0134 | 12.48 | 59.613 | 13 |
| 17 | V 73 | −0.0016 0.0148 0.0134 | 5.83 | 25.529 | 13 |
| 18 | V 73 | −0.0154 0.0000 −0.0127 | 9.29 | 43.939 | 13 |
| 19 | V 81 | −0.0016 −0.0148 0.0134 | 6.57 | 30.537 | 13 |
| 20 | V 81 | −0.0154 0.0000 −0.0127 | 4.90 | 24.421 | 13 |
| 21 | O 1 | 0.0016 0.0148 −0.0134 | 2.57 | 9.754 | 13 |
| 22 | O 1 | 0.0016 −0.0148 −0.0134 | 4.80 | 21.701 | 13 |
| 23 | O 1 | 0.0154 0.0000 0.0127 | 3.63 | 15.534 | 13 |
| 24 | O 9 | 0.0016 0.0148 −0.0134 | 3.89 | 16.922 | 13 |
| 25 | O 9 | 0.0154 0.0000 0.0127 | 0.86 | 3.956 | 13 |
| 26 | O 13 | 0.0016 0.0148 −0.0134 | 3.25 | 13.566 | 13 |
| 27 | O 13 | 0.0016 −0.0148 −0.0134 | 2.30 | 8.706 | 13 |
| 28 | O 13 | 0.0154 0.0000 0.0127 | 3.81 | 16.104 | 13 |
| 29 | O 17 | 0.0016 0.0148 −0.0134 | 8.95 | 42.157 | 13 |
| 30 | O 17 | 0.0016 −0.0148 −0.0134 | 1.36 | 4.143 | 13 |
| 31 | O 17 | 0.0154 0.0000 0.0127 | 5.35 | 24.371 | 13 |
| 32 | O 37 | 0.0016 0.0148 −0.0134 | 4.10 | 17.949 | 13 |
| 33 | O 37 | 0.0154 0.0000 0.0127 | 2.38 | 12.039 | 13 |
| 34 | K 65 | 0.0016 0.0148 −0.0134 | 0.88 | 1.740 | 13 |
| 35 | K 65 | 0.0154 0.0000 0.0127 | 0.55 | 2.847 | 13 |
| 36 | V 73 | 0.0016 0.0148 −0.0134 | 11.67 | 55.870 | 13 |
| 37 | V 73 | 0.0016 −0.0148 −0.0134 | 5.39 | 25.387 | 13 |
| 38 | V 73 | 0.0154 0.0000 0.0127 | 9.51 | 44.841 | 13 |
| 39 | V 81 | 0.0016 0.0148 −0.0134 | 6.76 | 30.950 | 13 |
| 40 | V 81 | 0.0154 0.0000 0.0127 | 4.82 | 24.197 | 13 |

## The run that the report quotes

```
DAV:   7    -0.105995375358E+04    0.34383E-03   -0.83806E-03 14408   0.682E-01    0.159E-01
DAV:   8    -0.105995397868E+04   -0.22510E-03   -0.31954E-03 15040   0.251E-01    0.846E-02
DAV:   9    -0.105995403266E+04   -0.53978E-04   -0.82969E-04 14656   0.178E-01    0.395E-02
DAV:  10    -0.105995403932E+04   -0.66690E-05   -0.27515E-04 13304   0.107E-01    0.213E-02
DAV:  11    -0.105995404143E+04   -0.21036E-05   -0.10534E-04 10904   0.590E-02    0.719E-03
DAV:  12    -0.105995404584E+04   -0.44148E-05   -0.42446E-05  9736   0.299E-02    0.565E-03
DAV:  13    -0.105995404712E+04   -0.12759E-05   -0.13732E-05  7344   0.235E-02
   1 F= -.10599540E+04 E0= -.10599540E+04  d E =-.242018E-29
```

```
  FREE ENERGIE OF THE ION-ELECTRON SYSTEM (eV)
  ---------------------------------------------------
  free  energy   TOTEN  =     -1059.95404712 eV

  energy  without entropy=    -1059.95404712  energy(sigma->0) =    -1059.95404712
 POSITION                                       TOTAL-FORCE (eV/Angst)
 -----------------------------------------------------------------------------------
     -2.00393      4.85322      3.79681        -0.032424     -0.039085      0.068859
     -6.96258      4.85322      3.81678        -0.002682     -0.009986      0.002869
     -2.00393     -3.41934      3.79681        -0.002098     -0.006797     -0.002518
     -6.96258     -3.41934      3.81678         0.001187     -0.003165      0.000404
     -3.84843      0.71694      3.69979         0.000705     -0.006489      0.004152
     -8.80708      0.71694      3.71976         0.000281     -0.000407     -0.003783
     -4.74214      0.71694     11.17643        -0.004347      0.006711     -0.011095
     -7.91338      0.71694     -3.75687         0.000111     -0.004158     -0.000485
     -1.15809      2.06814      4.25018        -0.011296      0.001665      0.009544
     -6.11675      2.06814      4.27015        -0.002980     -0.000173      0.004168
     -2.05180      2.06814     11.72682        -0.002006      0.001617     -0.003188
     -6.11675     -6.20442      4.27015        -0.003258      0.000673     -0.001592
     -5.04935      4.93806      5.58144        -0.008857     -0.072276      0.086237
     -9.11429     -3.33449     -1.87522        -0.006970      0.000259      0.001491
     -5.04935     -3.33449      5.58144        -0.004921      0.000314      0.002338
     -9.11429      4.93806     -1.87522         0.001977     -0.011812      0.013243
     -2.86270      3.54135      6.28217         0.253869     -0.584428      0.637043
     -7.82135      3.54135      6.30214         0.002265     -0.004979      0.006375
     -2.86270     -4.73121      6.28217         0.000403     -0.001235      0.003396
     -6.92764      3.54135     -1.17450         0.001199     -0.005651      0.007111
     -3.84843      3.41934      3.69979         0.004141     -0.011023      0.057747
     -8.80708      3.41934      3.71976         0.000629      0.004649     -0.002224
     -3.84843     -4.85322      3.69979         0.005642      0.007863     -0.002780
     -8.80708     -4.85322      3.71976         0.000550      0.001526     -0.001925
     -4.69427      6.20442      3.24642        -0.031062      0.006524      0.009588
     -8.75921     -2.06814     -4.21024         0.002420     -0.000229      0.001444
     -4.69427     -2.06814      3.24642         0.004599      0.000208      0.000556
     -9.65292     -2.06814      3.26639         0.012421      0.002212     -0.005048
     -3.88337     -3.54135      8.69107        -0.000950      0.002275     -0.008797
     -7.94832      4.73121      1.23441        -0.001682      0.003061     -0.005218
     -2.98967     -3.54135      1.21444        -0.002799      0.007354     -0.018943
     -7.94832     -3.54135      1.23441        -0.000385      0.003220     -0.005466
     -1.69672     -4.93806      9.39180         0.010641     -0.006197     -0.004549
     -5.76166      3.33449      1.93513         0.009290     -0.001802      0.000110
     -1.69672      3.33449      9.39180         0.001384      0.004323     -0.009145
     -5.76166     -4.93806      1.93513         0.007425      0.001065     -0.004833
     -2.72096      6.20442      5.75401        -0.029507     -0.097738      0.008805
     -6.78591     -2.06814     -1.70265        -0.001805     -0.001415      0.002336
     -2.72096     -2.06814      5.75401        -0.000156      0.004961      0.000882
     -7.67961     -2.06814      5.77398         0.003647     -0.000129      0.001240
     -2.86270      0.59493      6.28217         0.003702      0.017532      0.012603
     -7.82135      0.59493      6.30214         0.003697      0.006824      0.007840
     -2.86270     -7.67763      6.28217         0.003438      0.012996      0.009983
     -6.92764      0.59493     -1.17450        -0.000011      0.004133      0.005862
     -0.80301      0.80178      1.91516         0.006052     -0.000888     -0.000596
     -5.76166      0.80178      1.93513         0.007314      0.000291     -0.002115
     -1.69672      0.80178      9.39180         0.009188      0.004102     -0.005390
     -6.65537      0.80178      9.41177         0.006070      0.000773     -0.004078
     -4.15564     -0.80178     -1.89519        -0.023917     -0.008016     -0.000529
     -9.11429     -0.80178     -1.87522        -0.008288      0.000073      0.002478
     -5.04935     -0.80178      5.58144        -0.000589      0.003864      0.003040
    -10.00800     -0.80178      5.60141         0.006520      0.006219      0.006176
     -3.13140      2.06814      1.74259        -0.004349     -0.005576      0.000843
     -8.09005      2.06814      1.76256        -0.001044      0.001265     -0.003575
     -4.02511      2.06814      9.21922         0.000128      0.011045     -0.007419
     -8.09005     -6.20442      1.76256        -0.001402      0.000899     -0.001226
     -3.88337     -0.59493      8.69107        -0.000985     -0.001493     -0.007187
     -7.94832      7.67763      1.23441        -0.001126     -0.003489     -0.005462
     -2.98967     -0.59493      1.21444        -0.000830     -0.003129     -0.002903
     -7.94832     -0.59493      1.23441        -0.000472     -0.002503     -0.005357
     -2.89764     -0.71694     11.27344        -0.000999      0.020348     -0.009769
     -6.06887     -0.71694     -3.65985        -0.004856      0.006615     -0.002520
     -2.00393     -0.71694      3.79681        -0.003070      0.004373      0.003454
     -6.96258     -0.71694      3.81678         0.001176      0.004856     -0.000597
     -5.56250      2.06814      6.97818        -0.013805     -0.009820      0.005090
     -9.62744     -6.20442     -0.47848         0.000346     -0.001175     -0.001367
     -4.66879      2.06814     -0.49845         0.002684     -0.000628     -0.001960
     -9.62744      2.06814     -0.47848         0.014975     -0.008513      0.003196
     -1.18357     -2.06814      7.99505        -0.001745     -0.000912      0.003705
     -6.14222     -2.06814      8.01502        -0.001048     -0.000386      0.002672
     -1.18357      6.20442      7.99505         0.000547      0.007868      0.000587
     -5.24851     -2.06814      0.53839        -0.002727      0.001975      0.001139
     -3.38738      4.55454      5.20040        -0.153815      0.851271     -0.870483
     -7.45072     -3.70323     -2.26963         0.007931      0.000144     -0.011542
     -3.38578     -3.70323      5.18703         0.005471     -0.006426     -0.009722
     -8.34443     -3.70323      5.20700         0.000555      0.001865     -0.010319
     -3.38578      7.83951      5.18703         0.030189     -0.070755     -0.001389
     -7.45072     -0.43305     -2.26963         0.011931      0.001836     -0.013447
     -3.38578     -0.43305      5.18703         0.002043     -0.011429     -0.020281
     -8.34443     -0.43305      5.20700        -0.004424     -0.003764     -0.008998
     -1.76187     -2.06814     11.82569        -0.065556     -0.030524     -0.005250
     -5.82682      6.20442      4.36903         0.041381      0.023048     -0.022383
     -0.86817     -2.06814      4.34906         0.002935      0.000890      0.004347
     -5.82682     -2.06814      4.36903        -0.006705     -0.003673      0.000695
     -2.46658      3.70323      2.30957         0.003936      0.038313      0.036887
     -7.42523      3.70323      2.32954        -0.007647      0.004268      0.013060
     -3.36029      3.70323      9.78620        -0.006553     -0.005179      0.030222
     -7.42523     -4.56933      2.32954        -0.009005      0.002963      0.011540
     -4.98420      2.06814      3.14754        -0.005588     -0.006342     -0.014097
     -9.94285      2.06814      3.16751         0.003481     -0.009492      0.003603
     -4.98420     -6.20442      3.14754         0.001134     -0.009643      0.001290
     -9.04914      2.06814     -4.30912         0.006818      0.005127     -0.014214
     -2.46658      0.43305      2.30957        -0.006459     -0.000914      0.004103
     -7.42523      0.43305      2.32954        -0.009065     -0.006355      0.012307
     -3.36029      0.43305      9.78620        -0.006710     -0.020738      0.026387
     -7.42523     -7.83951      2.32954        -0.005452     -0.005316      0.012715
 -----------------------------------------------------------------------------------
    total drift:                                0.000950     -0.000448     -0.001270
```

## Frequencies at the wave vectors that the supercell holds, in THz

(0.500, 0.000, 0.000): 1.54 2.24 2.30 2.35 2.41 2.81 3.04 3.07 3.27 3.42 3.96 4.02 4.17 4.74 5.13 5.30 5.43 5.71 5.90 6.12 6.29 6.31 6.69 6.93 7.17 7.38 7.62 7.66 7.88 7.94 8.33 8.36 8.37 8.54 8.81 9.04 9.31 9.41 10.81 10.83 10.91 11.22 12.04 12.09 13.02 13.21 13.36 13.72 14.30 14.62 14.92 15.57 15.73 15.98 16.48 17.55 17.93 18.77 19.16 19.97 20.40 23.18 23.74 23.89 24.72 24.89 30.43 30.62 30.99 31.00 31.64 31.70

(0.250, 0.500, 0.500): 1.95 1.95 2.41 2.41 2.71 2.71 3.11 3.11 3.68 3.68 4.02 4.02 4.41 4.41 5.16 5.16 5.63 5.63 5.71 5.71 6.13 6.13 6.60 6.60 6.90 6.90 7.57 7.57 7.98 7.98 8.45 8.45 8.77 8.77 9.21 9.21 9.91 9.91 10.61 10.61 11.06 11.06 12.21 12.21 13.18 13.18 13.63 13.63 14.16 14.16 15.33 15.33 16.05 16.05 16.97 16.97 18.39 18.39 19.70 19.70 22.02 22.02 23.37 23.37 24.44 24.44 30.54 30.54 31.30 31.30 31.60 31.60

Further known sources of error: the phonons' missing dipole–dipole term.
